# Ordering by a cluster expansion and Monte Carlo: SrEuCdSe3O9

DFT here is VASP in r²SCAN+rVV10.

## The cells

The lattice of SrEuCdSe3O9 (F1), in its primitive cell (Å, degrees and fractional coordinates), with the shared sites' fillings Sr 0.333, Cd 0.333, Eu 0.333
P2_1/c; a 6.514, b 6.770, c 6.919, α 90.0, β 90.0, γ 77.2
O 0.587 0.810 0.584
O 0.913 0.690 0.084
O 0.891 0.013 0.313
O 0.087 0.310 0.916
O 0.721 0.065 0.976
O 0.413 0.190 0.416
O 0.279 0.935 0.024
O 0.391 0.513 0.187
O 0.221 0.565 0.524
O 0.109 0.987 0.687
O 0.609 0.487 0.813
O 0.779 0.435 0.476
Se 0.755 0.600 0.663
Se 0.255 0.100 0.837
Se 0.745 0.900 0.163
Se 0.245 0.400 0.337
Sr/Cd/Eu 0.775 0.377 0.132
Sr/Cd/Eu 0.275 0.877 0.368
Sr/Cd/Eu 0.725 0.123 0.632
Sr/Cd/Eu 0.225 0.623 0.868

The last line of VASP's OSZICAR on the fine mesh, in eV for the primitive cell
O2, 60 atoms: 1 F= -.79607188E+03 E0= -.79607187E+03  d E =-.364385E-06  mag=    28.0000
O3, 60 atoms: 1 F= -.79606940E+03 E0= -.79606940E+03  d E =-.791187E-09  mag=    28.0000
O4, 60 atoms: 1 F= -.79606354E+03 E0= -.79606354E+03  d E =-.274468E-06  mag=    28.0000
F1-564, 60 atoms: 1 F= -.79604548E+03 E0= -.79604548E+03  d E =-.127285E-10  mag=    28.0000
O8, 60 atoms: 1 F= -.79598316E+03 E0= -.79598307E+03  d E =-.170904E-03  mag=    27.9979
O9, 60 atoms: 1 F= -.79597828E+03 E0= -.79597828E+03  d E =-.169012E-05  mag=    28.0000
O10, 60 atoms: 1 F= -.79596698E+03 E0= -.79596698E+03  d E =-.854015E-07  mag=    28.0000

Orderings in DFT, in meV per atom from the lowest. Those without an earlier name are named O with their rank
| Ordering | Atoms | Space group | Volume (Å³/atom) | Gap in r²SCAN+rVV10 (eV) | DFT | Predicted with it left out |
| --- | --- | --- | --- | --- | --- | --- |
| F1-1 | 60 | P1 | 14.78 | 0.205 | 0.00 | 0.88 |
| O2 | 60 | P1 | 14.82 | 0.185 | 1.33 | 1.34 |
| O3 | 60 | P1 | 14.80 | 0.233 | 1.37 | 2.44 |
| O4 | 60 | P1 | 14.76 | 0.189 | 1.47 | 1.47 |
| F1-107 | 60 | P1 | 14.79 | 0.247 | 1.62 | 1.96 |
| F1-564 | 60 | P1 | 14.78 | 0.267 | 1.77 | 1.95 |
| F1-SQS | 60 | P1 | 14.81 | 0.196 | 1.83 | 1.76 |
| O8 | 60 | P1 | 14.97 | 0.110 | 2.81 | 1.96 |
| O9 | 60 | P1 | 14.79 | 0.166 | 2.89 | 2.44 |
| O10 | 60 | P1 | 14.84 | 0.197 | 3.08 | 2.13 |

## The lowest new orderings as DFT relaxed them

O2: a 8.309, b 9.489, c 12.421, α 91.7, β 91.9, γ 114.5
O 0.783 0.797 0.606
O 0.150 0.060 0.839
O 0.519 0.159 0.526
O 0.847 0.931 0.173
O 0.188 0.741 0.271
O 0.219 0.201 0.400
O 0.786 0.246 0.728
O 0.047 0.235 0.569
O 0.862 0.043 0.415
O 0.484 0.842 0.464
O 0.932 0.754 0.426
O 0.133 0.936 0.580
Se 0.956 0.761 0.565
Se 0.070 0.988 0.185
Se 0.929 0.008 0.821
Se 0.031 0.225 0.430
Sr 0.302 0.194 0.668
Eu 0.720 0.035 0.591
Eu 0.275 0.956 0.404
Cd 0.706 0.798 0.326
O 0.137 0.487 0.933
O 0.486 0.751 0.183
O 0.843 0.819 0.861
O 0.182 0.584 0.480
O 0.551 0.431 0.600
O 0.548 0.849 0.734
O 0.116 0.906 0.074
O 0.390 0.905 0.908
O 0.194 0.727 0.749
O 0.818 0.517 0.797
O 0.272 0.423 0.755
O 0.490 0.602 0.904
Se 0.301 0.437 0.893
Se 0.406 0.650 0.498
Se 0.262 0.671 0.165
Se 0.378 0.895 0.768
Sr 0.634 0.860 0.006
Eu 0.055 0.711 0.928
Cd 0.623 0.630 0.740
Eu 0.036 0.475 0.656
O 0.452 0.151 0.266
O 0.821 0.408 0.497
O 0.192 0.483 0.203
O 0.518 0.267 0.832
O 0.880 0.091 0.930
O 0.860 0.519 0.059
O 0.476 0.581 0.388
O 0.747 0.588 0.245
O 0.513 0.402 0.103
O 0.151 0.176 0.146
O 0.619 0.101 0.098
O 0.810 0.291 0.254
Se 0.633 0.116 0.237
Se 0.741 0.329 0.839
Se 0.596 0.350 0.487
Se 0.702 0.569 0.109
Cd 0.957 0.533 0.341
Cd 0.376 0.369 0.264
Sr 0.949 0.297 0.074
Sr 0.368 0.143 0.004
Energy 1.33 meV per atom.

O3: a 6.483, b 9.671, c 15.162, α 72.9, β 79.1, γ 81.7
O 0.580 0.887 0.453
O 0.909 0.171 0.258
O 0.893 0.769 0.112
O 0.067 0.491 0.413
O 0.724 0.375 0.351
O 0.420 0.775 0.215
O 0.275 0.286 0.328
O 0.411 0.048 0.232
O 0.204 0.860 0.363
O 0.112 0.877 0.553
O 0.610 0.622 0.424
O 0.797 0.824 0.293
Se 0.758 0.763 0.413
Se 0.247 0.468 0.319
Se 0.741 0.194 0.356
Se 0.254 0.912 0.244
Cd 0.770 0.042 0.176
Cd 0.264 0.048 0.416
Cd 0.732 0.616 0.253
Eu 0.223 0.639 0.492
O 0.577 0.199 0.804
O 0.919 0.495 0.591
O 0.898 0.130 0.442
O 0.087 0.830 0.738
O 0.725 0.699 0.674
O 0.413 0.121 0.524
O 0.285 0.636 0.648
O 0.400 0.383 0.556
O 0.224 0.172 0.685
O 0.112 0.205 0.892
O 0.621 0.951 0.757
O 0.765 0.177 0.632
Se 0.760 0.096 0.748
Se 0.263 0.816 0.642
Se 0.743 0.518 0.686
Se 0.243 0.246 0.568
Cd 0.765 0.381 0.498
Sr 0.280 0.381 0.741
Eu 0.723 0.955 0.581
Sr 0.228 0.971 0.830
O 0.581 0.531 0.150
O 0.901 0.851 0.926
O 0.890 0.461 0.776
O 0.067 0.163 0.077
O 0.719 0.025 0.033
O 0.430 0.466 0.860
O 0.283 0.965 0.993
O 0.388 0.718 0.902
O 0.231 0.496 0.026
O 0.099 0.525 0.229
O 0.618 0.282 0.106
O 0.773 0.503 0.981
Se 0.763 0.422 0.097
Se 0.251 0.145 0.984
Se 0.738 0.850 0.028
Se 0.246 0.577 0.910
Eu 0.777 0.699 0.835
Sr 0.280 0.708 0.085
Sr 0.723 0.281 0.928
Eu 0.227 0.295 0.167
Energy 1.37 meV per atom.

## Every temperature

Canonical Monte Carlo (mchammer), cooling 16 boxes of 12×6×6 cells with 1728 shared sites, for about 82 kept sweeps at each temperature. Energies are from the lowest ordering in DFT, and ± is the standard error over the boxes. Vibrations are left out. The random limit has 2.64 meV per atom (its height over that ordering's fitted energy varies by ± 1.50 over refits), and an entropy of 0.2197 k per atom, from which the rest is integrated. Its error grows on cooling, and can take it below zero
| T (K) | Energy (meV/atom) | Heat capacity (k per shared site) | Entropy (k/atom) | Free energy (meV/atom) |
| --- | --- | --- | --- | --- |
| 40000 | 2.66 ± 0.00 | 0.000 ± 0.000 | 0.2197 | −754.72 |
| 16000 | 2.65 ± 0.00 | 0.000 ± 0.000 | 0.2197 | −300.29 |
| 9000 | 2.63 ± 0.00 | 0.000 ± 0.000 | 0.2197 | −167.76 |
| 6000 | 2.61 ± 0.00 | 0.001 ± 0.000 | 0.2197 | −110.97 |
| 4000 | 2.58 ± 0.00 | 0.001 ± 0.000 | 0.2196 | −73.11 |
| 3000 | 2.56 ± 0.00 | 0.002 ± 0.000 | 0.2195 | −54.19 |
| 2400 | 2.53 ± 0.00 | 0.003 ± 0.000 | 0.2194 | −42.84 |
| 2000 | 2.50 ± 0.00 | 0.005 ± 0.000 | 0.2192 | −35.28 |
| 1700 | 2.47 ± 0.00 | 0.006 ± 0.000 | 0.2190 | −29.62 |
| 1450 | 2.44 ± 0.00 | 0.009 ± 0.000 | 0.2188 | −24.90 |
| 1200 | 2.39 ± 0.00 | 0.013 ± 0.001 | 0.2184 | −20.19 |
| 1050 | 2.35 ± 0.00 | 0.020 ± 0.001 | 0.2180 | −17.37 |
| 900 | 2.29 ± 0.00 | 0.024 ± 0.001 | 0.2173 | −14.56 |
| 780 | 2.23 ± 0.00 | 0.032 ± 0.001 | 0.2165 | −12.32 |
| 680 | 2.17 ± 0.00 | 0.048 ± 0.002 | 0.2154 | −10.45 |
| 600 | 2.09 ± 0.00 | 0.059 ± 0.002 | 0.2140 | −8.97 |
| 520 | 2.00 ± 0.00 | 0.083 ± 0.003 | 0.2121 | −7.51 |
| 450 | 1.88 ± 0.00 | 0.107 ± 0.004 | 0.2092 | −6.23 |
| 390 | 1.75 ± 0.00 | 0.145 ± 0.007 | 0.2056 | −5.16 |
| 340 | 1.59 ± 0.00 | 0.220 ± 0.009 | 0.2006 | −4.29 |
| 300 | 1.42 ± 0.00 | 0.265 ± 0.007 | 0.1943 | −3.60 |
| 281 | 1.32 ± 0.00 | 0.317 ± 0.008 | 0.1904 | −3.29 |
| 270 | 1.25 ± 0.00 | 0.392 ± 0.013 | 0.1873 | −3.11 |
| 260 | 1.18 ± 0.00 | 0.412 ± 0.010 | 0.1845 | −2.95 |
| 248 | 1.08 ± 0.00 | 0.519 ± 0.017 | 0.1799 | −2.76 |
| 237 | 0.98 ± 0.00 | 0.580 ± 0.015 | 0.1748 | −2.59 |
| 225 | 0.84 ± 0.00 | 0.661 ± 0.010 | 0.1678 | −2.42 |
| 216 | 0.72 ± 0.00 | 0.723 ± 0.022 | 0.1618 | −2.29 |
| 205 | 0.58 ± 0.01 | 0.682 ± 0.019 | 0.1540 | −2.14 |
| 195 | 0.45 ± 0.00 | 0.654 ± 0.022 | 0.1464 | −2.01 |
| 184 | 0.34 ± 0.00 | 0.642 ± 0.025 | 0.1393 | −1.87 |
| 170 | 0.19 ± 0.00 | 0.506 ± 0.013 | 0.1294 | −1.71 |
| 145 | −0.05 ± 0.00 | 0.418 ± 0.026 | 0.1120 | −1.45 |
| 125 | −0.22 ± 0.00 | 0.393 ± 0.034 | 0.0977 | −1.27 |
| 105 | −0.36 ± 0.00 | 0.343 ± 0.034 | 0.0832 | −1.11 |
| 90 | −0.45 ± 0.00 | 0.261 ± 0.019 | 0.0717 | −1.01 |
| 75 | −0.54 ± 0.00 | 0.214 ± 0.024 | 0.0595 | −0.92 |
| 62 | −0.60 ± 0.00 | 0.228 ± 0.033 | 0.0495 | −0.86 |
| 50 | −0.64 ± 0.00 | 0.124 ± 0.017 | 0.0399 | −0.82 |
| 40 | −0.68 ± 0.00 | 0.084 ± 0.009 | 0.0314 | −0.78 |

Order of Sr/Cd/Eu in those boxes. α is the Warren–Cowley parameter of a shell, with its number of neighbours: negative where unlike neighbours are commoner than by chance. The strongest wave's share of the occupations' variance, and the correlation beyond a quarter of the box along each axis (a root mean square), are near 0 without long-range order
| T (K) | α at 3.91 Å (2) | α at 4.04 Å (1) | α at 4.11 Å (1) | α at 4.45 Å (2) | α at 5.44 Å (2) | Strongest wave | Far along a | Far along b | Far along c |
| --- | --- | --- | --- | --- | --- | --- | --- | --- | --- |
| 40000 | 0.001 | −0.001 | −0.001 | −0.002 | −0.001 | 0.010 | 0.02 | 0.02 | 0.02 |
| 16000 | 0.000 | 0.002 | −0.003 | 0.003 | 0.002 | 0.010 | 0.02 | 0.02 | 0.02 |
| 9000 | 0.000 | 0.004 | 0.002 | 0.002 | 0.001 | 0.010 | 0.02 | 0.02 | 0.02 |
| 6000 | 0.002 | 0.008 | −0.004 | 0.005 | −0.002 | 0.010 | 0.02 | 0.02 | 0.02 |
| 4000 | 0.004 | 0.013 | 0.001 | 0.009 | 0.000 | 0.010 | 0.02 | 0.02 | 0.02 |
| 3000 | 0.002 | 0.014 | 0.000 | 0.012 | −0.002 | 0.011 | 0.02 | 0.02 | 0.02 |
| 2400 | 0.004 | 0.017 | −0.001 | 0.013 | 0.000 | 0.010 | 0.02 | 0.02 | 0.02 |
| 2000 | 0.007 | 0.022 | 0.000 | 0.016 | −0.001 | 0.011 | 0.02 | 0.02 | 0.02 |
| 1700 | 0.005 | 0.027 | 0.002 | 0.019 | −0.001 | 0.011 | 0.02 | 0.02 | 0.02 |
| 1450 | 0.007 | 0.029 | −0.002 | 0.023 | −0.001 | 0.010 | 0.02 | 0.02 | 0.02 |
| 1200 | 0.010 | 0.039 | −0.001 | 0.027 | −0.002 | 0.011 | 0.02 | 0.02 | 0.02 |
| 1050 | 0.012 | 0.045 | −0.002 | 0.033 | −0.001 | 0.011 | 0.02 | 0.02 | 0.02 |
| 900 | 0.013 | 0.051 | −0.001 | 0.037 | −0.002 | 0.011 | 0.02 | 0.02 | 0.02 |
| 780 | 0.017 | 0.065 | 0.000 | 0.043 | −0.003 | 0.011 | 0.02 | 0.02 | 0.02 |
| 680 | 0.019 | 0.073 | −0.004 | 0.051 | −0.005 | 0.011 | 0.02 | 0.02 | 0.02 |
| 600 | 0.021 | 0.085 | −0.002 | 0.056 | −0.005 | 0.011 | 0.02 | 0.02 | 0.02 |
| 520 | 0.027 | 0.099 | −0.004 | 0.062 | −0.008 | 0.012 | 0.02 | 0.02 | 0.02 |
| 450 | 0.034 | 0.118 | −0.003 | 0.075 | −0.010 | 0.012 | 0.02 | 0.02 | 0.02 |
| 390 | 0.040 | 0.145 | −0.006 | 0.085 | −0.016 | 0.013 | 0.02 | 0.02 | 0.02 |
| 340 | 0.047 | 0.173 | −0.002 | 0.098 | −0.024 | 0.014 | 0.02 | 0.02 | 0.02 |
| 300 | 0.060 | 0.199 | −0.005 | 0.107 | −0.030 | 0.017 | 0.02 | 0.03 | 0.02 |
| 281 | 0.064 | 0.219 | −0.006 | 0.114 | −0.035 | 0.018 | 0.02 | 0.03 | 0.02 |
| 270 | 0.070 | 0.231 | −0.010 | 0.119 | −0.041 | 0.022 | 0.02 | 0.04 | 0.03 |
| 260 | 0.075 | 0.243 | −0.011 | 0.124 | −0.046 | 0.024 | 0.03 | 0.05 | 0.03 |
| 248 | 0.082 | 0.258 | −0.017 | 0.130 | −0.054 | 0.031 | 0.03 | 0.06 | 0.03 |
| 237 | 0.090 | 0.276 | −0.024 | 0.138 | −0.065 | 0.042 | 0.04 | 0.08 | 0.05 |
| 225 | 0.101 | 0.297 | −0.035 | 0.148 | −0.078 | 0.062 | 0.05 | 0.10 | 0.07 |
| 216 | 0.110 | 0.311 | −0.047 | 0.157 | −0.090 | 0.085 | 0.07 | 0.13 | 0.09 |
| 205 | 0.121 | 0.329 | −0.059 | 0.167 | −0.105 | 0.115 | 0.10 | 0.16 | 0.12 |
| 195 | 0.130 | 0.343 | −0.073 | 0.177 | −0.118 | 0.158 | 0.14 | 0.19 | 0.15 |
| 184 | 0.138 | 0.357 | −0.081 | 0.183 | −0.128 | 0.180 | 0.16 | 0.22 | 0.18 |
| 170 | 0.148 | 0.371 | −0.090 | 0.190 | −0.138 | 0.215 | 0.20 | 0.25 | 0.21 |
| 145 | 0.161 | 0.387 | −0.103 | 0.200 | −0.148 | 0.265 | 0.24 | 0.31 | 0.27 |
| 125 | 0.170 | 0.393 | −0.101 | 0.202 | −0.151 | 0.297 | 0.28 | 0.34 | 0.31 |
| 105 | 0.177 | 0.394 | −0.096 | 0.204 | −0.151 | 0.309 | 0.29 | 0.37 | 0.35 |
| 90 | 0.181 | 0.394 | −0.089 | 0.207 | −0.154 | 0.318 | 0.29 | 0.38 | 0.39 |
| 75 | 0.188 | 0.392 | −0.082 | 0.209 | −0.154 | 0.323 | 0.29 | 0.39 | 0.42 |
| 62 | 0.195 | 0.383 | −0.074 | 0.206 | −0.155 | 0.326 | 0.30 | 0.40 | 0.44 |
| 50 | 0.200 | 0.384 | −0.065 | 0.207 | −0.159 | 0.326 | 0.30 | 0.40 | 0.45 |
| 40 | 0.203 | 0.387 | −0.060 | 0.207 | −0.162 | 0.325 | 0.30 | 0.40 | 0.46 |

The three sizes side by side, as 4×4×3 / 6×6×6 / 12×6×6 cells, with about 2667 / 278 / 82 kept sweeps at each temperature. A larger box whose energy stays above a smaller one's may have fallen out of equilibrium, and its entropy is then too high
| T (K) | Energy (meV/atom) | Heat capacity (k per shared site) | Strongest wave of Sr/Cd/Eu |
| --- | --- | --- | --- |
| 40000 | 2.65 / 2.66 / 2.66 | 0.00 / 0.00 / 0.00 | 0.08 / 0.02 / 0.01 |
| 16000 | 2.64 / 2.65 / 2.65 | 0.00 / 0.00 / 0.00 | 0.08 / 0.02 / 0.01 |
| 9000 | 2.62 / 2.64 / 2.63 | 0.00 / 0.00 / 0.00 | 0.07 / 0.02 / 0.01 |
| 6000 | 2.61 / 2.61 / 2.61 | 0.00 / 0.00 / 0.00 | 0.07 / 0.02 / 0.01 |
| 4000 | 2.58 / 2.58 / 2.58 | 0.00 / 0.00 / 0.00 | 0.07 / 0.02 / 0.01 |
| 3000 | 2.55 / 2.56 / 2.56 | 0.00 / 0.00 / 0.00 | 0.08 / 0.02 / 0.01 |
| 2400 | 2.52 / 2.53 / 2.53 | 0.00 / 0.00 / 0.00 | 0.08 / 0.02 / 0.01 |
| 2000 | 2.50 / 2.50 / 2.50 | 0.00 / 0.00 / 0.01 | 0.08 / 0.02 / 0.01 |
| 1700 | 2.47 / 2.47 / 2.47 | 0.01 / 0.01 / 0.01 | 0.08 / 0.02 / 0.01 |
| 1450 | 2.43 / 2.44 / 2.44 | 0.01 / 0.01 / 0.01 | 0.08 / 0.02 / 0.01 |
| 1200 | 2.38 / 2.39 / 2.39 | 0.01 / 0.01 / 0.01 | 0.08 / 0.02 / 0.01 |
| 1050 | 2.34 / 2.35 / 2.35 | 0.02 / 0.02 / 0.02 | 0.08 / 0.02 / 0.01 |
| 900 | 2.29 / 2.29 / 2.29 | 0.03 / 0.02 / 0.02 | 0.08 / 0.02 / 0.01 |
| 780 | 2.23 / 2.23 / 2.23 | 0.03 / 0.03 / 0.03 | 0.08 / 0.02 / 0.01 |
| 680 | 2.16 / 2.16 / 2.17 | 0.04 / 0.05 / 0.05 | 0.08 / 0.02 / 0.01 |
| 600 | 2.08 / 2.09 / 2.09 | 0.06 / 0.06 / 0.06 | 0.08 / 0.02 / 0.01 |
| 520 | 1.99 / 1.99 / 2.00 | 0.08 / 0.08 / 0.08 | 0.08 / 0.02 / 0.01 |
| 450 | 1.87 / 1.88 / 1.88 | 0.11 / 0.11 / 0.11 | 0.08 / 0.02 / 0.01 |
| 390 | 1.73 / 1.74 / 1.75 | 0.16 / 0.15 / 0.15 | 0.09 / 0.02 / 0.01 |
| 340 | 1.56 / 1.59 / 1.59 | 0.24 / 0.21 / 0.22 | 0.09 / 0.03 / 0.01 |
| 300 | 1.38 / 1.42 / 1.42 | 0.33 / 0.30 / 0.27 | 0.10 / 0.03 / 0.02 |
| 281 | 1.26 / 1.32 / 1.32 | 0.40 / 0.34 / 0.32 | 0.11 / 0.03 / 0.02 |
| 270 | 1.18 / 1.25 / 1.25 | 0.44 / 0.39 / 0.39 | 0.12 / 0.04 / 0.02 |
| 260 | 1.10 / 1.18 / 1.18 | 0.49 / 0.45 / 0.41 | 0.12 / 0.04 / 0.02 |
| 248 | 0.99 / 1.08 / 1.08 | 0.55 / 0.53 / 0.52 | 0.13 / 0.05 / 0.03 |
| 237 | 0.88 / 0.97 / 0.98 | 0.60 / 0.61 / 0.58 | 0.15 / 0.06 / 0.04 |
| 225 | 0.74 / 0.83 / 0.84 | 0.65 / 0.74 / 0.66 | 0.17 / 0.09 / 0.06 |
| 216 | 0.64 / 0.71 / 0.72 | 0.67 / 0.75 / 0.72 | 0.19 / 0.12 / 0.08 |
| 205 | 0.51 / 0.57 / 0.58 | 0.66 / 0.73 / 0.68 | 0.21 / 0.15 / 0.12 |
| 195 | 0.41 / 0.45 / 0.45 | 0.62 / 0.66 / 0.65 | 0.23 / 0.18 / 0.16 |
| 184 | 0.29 / 0.33 / 0.34 | 0.61 / 0.62 / 0.64 | 0.25 / 0.21 / 0.18 |
| 170 | 0.14 / 0.18 / 0.19 | 0.57 / 0.59 / 0.51 | 0.29 / 0.24 / 0.22 |
| 145 | −0.08 / −0.05 / −0.05 | 0.50 / 0.48 / 0.42 | 0.32 / 0.29 / 0.26 |
| 125 | −0.24 / −0.21 / −0.22 | 0.46 / 0.41 / 0.39 | 0.36 / 0.32 / 0.30 |
| 105 | −0.40 / −0.36 / −0.36 | 0.44 / 0.40 / 0.34 | 0.37 / 0.35 / 0.31 |
| 90 | −0.51 / −0.46 / −0.45 | 0.42 / 0.34 / 0.26 | 0.38 / 0.36 / 0.32 |
| 75 | −0.62 / −0.57 / −0.54 | 0.29 / 0.33 / 0.21 | 0.38 / 0.36 / 0.32 |
| 62 | −0.68 / −0.64 / −0.60 | 0.22 / 0.18 / 0.23 | 0.39 / 0.37 / 0.33 |
| 50 | −0.73 / −0.68 / −0.64 | 0.15 / 0.14 / 0.12 | 0.39 / 0.38 / 0.33 |
| 40 | −0.75 / −0.70 / −0.68 | 0.11 / 0.11 / 0.08 | 0.39 / 0.38 / 0.32 |
